# A pull to the peak of the stress for S3: RbMgAuBr4

Its self-consistent runs, the preliminary ones and those for corrections included. Energies and band edges depend on the cutoff and k-points, and different programs and functionals share no zero. A gap that is reported also takes in k-points off these meshes
| Program | Functional | Cutoff (eV) | Cell | Å³/atom | k-points | Energy (eV) | Band edges on its mesh (eV) | Pressure (GPa) | Largest force (eV/Å) |
| --- | --- | --- | --- | --- | --- | --- | --- | --- | --- |
| Our DFT code | r2scan+rvv10 | 500 | Rb4Mg4Au4Br16 | 29.806 | 10 | −118152.24519 | 4.1522 6.6188 | 0.004 | 0.0089 |
| Our DFT code | r2scan+rvv10 | 500 | Rb4Mg4Au4Br16 | 29.806 | 31 | −118152.24527 | 4.1635 6.6188 | 0.004 | 0.0089 |
| Our DFT code | r2scan+rvv10 | 500 | Rb4Mg4Au4Br16 | 29.935 | 13 | −118152.23984 | 4.1371 6.5711 | −0.086 | 0.0010 |
| Our DFT code | r2scan+rvv10 | 500 | Rb4Mg4Au4Br16 | 30.236 | 13 | −118152.23003 | 4.0375 6.4754 | −0.280 | 0.0011 |
| Our DFT code | r2scan+rvv10 | 500 | Rb4Mg4Au4Br16 | 30.236 | 13 | −118152.23045 | 4.0227 6.4540 | −0.281 | 0.0017 |
| Our DFT code | r2scan+rvv10 | 500 | Rb4Mg4Au4Br16 | 29.934 | 13 | −118152.23382 | 4.1442 6.5805 | −0.064 | 0.0022 |
| Our DFT code | r2scan+rvv10 | 500 | Rb4Mg4Au4Br16 | 29.934 | 13 | −118152.23473 | 4.1080 6.5944 | −0.056 | 0.0012 |
| Our DFT code | r2scan+rvv10 | 500 | Rb4Mg4Au4Br16 | 29.934 | 13 | −118152.23467 | 4.1401 6.5715 | −0.091 | 0.0019 |
| Our DFT code | r2scan+rvv10 | 500 | Rb4Mg4Au4Br16 | 29.891 | 13 | −118152.24022 | 4.1516 6.5826 | −0.062 | 0.0022 |
| Our DFT code | r2scan+rvv10 | 500 | Rb4Mg4Au4Br16 | 29.898 | 13 | −118152.24023 | 4.1491 6.5814 | −0.065 | 0.0014 |
| Our DFT code | r2scan+rvv10 | 500 | Rb4Mg4Au4Br16 | 30.153 | 13 | −118152.17088 | 4.0702 6.4787 | −0.204 | 0.0011 |
| Our DFT code | r2scan+rvv10 | 500 | Rb4Mg4Au4Br16 | 30.185 | 13 | −118152.17118 | 4.0617 6.4679 | −0.227 | 0.0020 |
| Our DFT code | r2scan+rvv10 | 500 | Rb4Mg4Au4Br16 | 30.521 | 13 | −118152.01789 | 3.9775 6.3410 | −0.157 | 0.0006 |
| Our DFT code | r2scan+rvv10 | 500 | Rb4Mg4Au4Br16 | 30.678 | 13 | −118152.02383 | 3.9364 6.2935 | −0.227 | 0.0017 |
| Our DFT code | r2scan+rvv10 | 500 | Rb4Mg4Au4Br16 | 30.718 | 13 | −118152.02422 | 3.9275 6.2808 | −0.246 | 0.0019 |
| Our DFT code | r2scan+rvv10 | 500 | Rb4Mg4Au4Br16 | 31.200 | 13 | −118151.87713 | 3.8164 6.1236 | −0.245 | 0.0019 |
| Our DFT code | r2scan+rvv10 | 500 | Rb4Mg4Au4Br16 | 31.227 | 13 | −118151.87755 | 3.8084 6.1166 | −0.259 | 0.0014 |
| Our DFT code | r2scan+rvv10 | 500 | Rb4Mg4Au4Br16 | 31.232 | 13 | −118151.87758 | 3.8070 6.1163 | −0.260 | 0.0015 |
| Our DFT code | r2scan+rvv10 | 500 | Rb4Mg4Au4Br16 | 31.701 | 13 | −118151.71467 | 3.7056 5.9786 | −0.277 | 0.0008 |
| Our DFT code | r2scan+rvv10 | 500 | Rb4Mg4Au4Br16 | 31.745 | 13 | −118151.71585 | 3.6839 5.9714 | −0.295 | 0.0023 |
| Our DFT code | r2scan+rvv10 | 500 | Rb4Mg4Au4Br16 | 31.753 | 13 | −118151.71589 | 3.6776 5.9698 | −0.299 | 0.0021 |
| Our DFT code | r2scan+rvv10 | 500 | Rb4Mg4Au4Br16 | 32.235 | 13 | −118151.53809 | 3.5676 5.8500 | −0.306 | 0.0017 |
| Our DFT code | r2scan+rvv10 | 500 | Rb4Mg4Au4Br16 | 32.268 | 13 | −118151.53907 | 3.5419 5.8462 | −0.315 | 0.0025 |
| Our DFT code | r2scan+rvv10 | 500 | Rb4Mg4Au4Br16 | 32.277 | 13 | −118151.53911 | 3.5352 5.8442 | −0.319 | 0.0022 |
| Our DFT code | r2scan+rvv10 | 500 | Rb4Mg4Au4Br16 | 32.763 | 13 | −118151.36696 | 3.3958 5.7206 | −0.304 | 0.0013 |
| Our DFT code | r2scan+rvv10 | 500 | Rb4Mg4Au4Br16 | 32.812 | 13 | −118151.37087 | 3.3686 5.7146 | −0.304 | 0.0011 |
| Our DFT code | r2scan+rvv10 | 500 | Rb4Mg4Au4Br16 | 32.815 | 13 | −118151.37211 | 3.3615 5.7198 | −0.290 | 0.0020 |
| Our DFT code | r2scan+rvv10 | 500 | Rb4Mg4Au4Br16 | 32.806 | 13 | −118151.37213 | 3.3646 5.7219 | −0.287 | 0.0017 |
| Our DFT code | r2scan+rvv10 | 500 | Rb4Mg4Au4Br16 | 32.019 | 13 | −118151.62857 | 3.6050 5.9057 | −0.312 | 0.0014 |
| Our DFT code | r2scan+rvv10 | 500 | Rb4Mg4Au4Br16 | 32.546 | 13 | −118151.45257 | 3.4459 5.7797 | −0.308 | 0.0011 |
| Our DFT code | r2scan+rvv10 | 500 | Rb4Mg4Au4Br16 | 32.530 | 13 | −118151.45261 | 3.4516 5.7846 | −0.301 | 0.0009 |
| Our DFT code | r2scan+rvv10 | 500 | Rb4Mg4Au4Br16 | 32.405 | 13 | −118151.49494 | 3.4945 5.8151 | −0.312 | 0.0011 |
